# A search for the full decomposition for F1-1: RbMg2Tl4HgI10

Its self-consistent runs, the preliminary ones and those for corrections included. Energies and band edges depend on the cutoff and k-points, and different programs and functionals share no zero
| Program | Functional | Cutoff (eV) | Cell | Å³/atom | k-points | Energy (eV) | Pressure (GPa) | Largest force (eV/Å) |
| --- | --- | --- | --- | --- | --- | --- | --- | --- |
| VASP | r2scan+rvv10 (spin) | 500 | Hg2I2 | 38.047 | 8 | −147.15864 |  | 0.0830 |
| VASP | r2scan+rvv10 | 600 | Hg2I2 | 35.786 | 6 | −147.21020 | −0.031 | 0.0011 |
| VASP | r2scan+rvv10 | 600 | Hg2I2 | 35.786 | 20 | −147.23502 | −0.047 | 0.0336 |
| VASP | r2scan+rvv10 (spin) | 500 | Rb4Mg4I12 | 38.089 | 5 | −400.24594 |  | 0.0446 |
| VASP | r2scan+rvv10 | 600 | Rb4Mg4I12 | 37.175 | 4 | −400.28559 | 0.005 | 0.0042 |
| VASP | r2scan+rvv10 | 600 | Rb4Mg4I12 | 37.175 | 14 | −400.29564 | −0.006 | 0.0042 |
| VASP | r2scan+rvv10 (spin) | 500 | Tl8Mg2I12 | 38.401 | 4 | −739.97210 |  | 0.0700 |
| VASP | r2scan+rvv10 | 600 | Tl8Mg2I12 | 36.586 | 3 | −740.09850 | 0.022 | 0.0115 |
| VASP | r2scan+rvv10 | 600 | Tl8Mg2I12 | 36.586 | 9 | −740.14192 | −0.019 | 0.0382 |
| VASP | r2scan+rvv10 (spin) | 500 | Tl8Hg2I12 | 38.517 | 4 | −824.30363 |  | 0.1247 |
| VASP | r2scan+rvv10 | 600 | Tl8Hg2I12 | 37.020 | 3 | −824.35191 | 0.046 | 0.0300 |
| VASP | r2scan+rvv10 | 600 | Tl8Hg2I12 | 37.020 | 9 | −824.46709 | −0.034 | 0.0421 |
| VASP | r2scan+rvv10 (spin) | 500 | Rb8Mg2I12 | 44.850 | 4 | −461.84681 |  | 0.0264 |
| VASP | r2scan+rvv10 | 600 | Rb8Mg2I12 | 43.267 | 2 | −461.90608 | 0.022 | 0.0085 |
| VASP | r2scan+rvv10 | 600 | Rb8Mg2I12 | 43.267 | 6 | −461.91728 | 0.013 | 0.0071 |
| VASP | r2scan+rvv10 (spin) | 500 | Mg4Tl4I12 | 36.178 | 5 | −539.10993 |  | 0.0455 |
| VASP | r2scan+rvv10 | 600 | Mg4Tl4I12 | 35.036 | 4 | −539.16851 | 0.041 | 0.0116 |
| VASP | r2scan+rvv10 | 600 | Mg4Tl4I12 | 35.036 | 14 | −539.17511 | 0.021 | 0.0189 |
| VASP | r2scan+rvv10 (spin) | 500 | Mg8Hg4 | 20.789 | 10 | −229.72884 |  | 0.1451 |
| VASP | r2scan+rvv10 | 600 | Mg8Hg4 | 20.541 | 12 | −229.80341 | −0.019 | 0.0023 |
| VASP | r2scan+rvv10 (spin) | 500 | Mg8Hg4 | 20.541 | 26 | −229.73013 |  | 0.0494 |
| VASP | r2scan+rvv10 | 500 | Mg8Hg4 | 20.541 | 26 | −229.73013 |  | 0.0490 |
| VASP | r2scan+rvv10 | 600 | Mg8Hg4 | 20.541 | 45 | −229.79673 | 0.027 | 0.0327 |
| VASP | r2scan+rvv10 (spin) | 500 | Rb1Tl4 | 34.826 | 8 | −226.80766 |  | 0.2320 |
| VASP | r2scan+rvv10 | 600 | Rb1Tl4 | 34.402 | 12 | −226.76715 | 0.024 | 0.0004 |
| VASP | r2scan+rvv10 | 600 | Rb1Tl4 | 34.402 | 34 | −226.75571 | 0.081 | 0.1210 |
| VASP | r2scan+rvv10 (spin) | 500 | Mg10Hg6 | 21.447 | 6 | −336.33853 |  | 0.0411 |
| VASP | r2scan+rvv10 | 600 | Mg10Hg6 | 21.119 | 9 | −336.44571 | 0.027 | 0.0036 |
| VASP | r2scan+rvv10 (spin) | 500 | Mg10Hg6 | 21.119 | 16 | −336.12191 |  | 0.0160 |
| VASP | r2scan+rvv10 | 500 | Mg10Hg6 | 21.119 | 16 | −336.12191 |  | 0.0165 |
| VASP | r2scan+rvv10 | 600 | Mg10Hg6 | 21.119 | 20 | −336.14100 | 0.038 | 0.0177 |
| VASP | r2scan+rvv10 (spin) | 500 | Rb1Tl11 | 31.260 | 8 | −594.37076 |  | 0.0094 |
| VASP | r2scan+rvv10 | 600 | Rb1Tl11 | 30.513 | 8 | −594.38835 | 0.005 | 0.0096 |
| VASP | r2scan+rvv10 | 600 | Rb1Tl11 | 30.513 | 28 | −594.72235 | −0.149 | 0.0611 |
| VASP | r2scan+rvv10 (spin) | 500 | Rb5Tl11Mg2 | 36.327 | 6 | −668.54216 |  | 0.2567 |
| VASP | r2scan+rvv10 | 600 | Rb5Tl11Mg2 | 35.456 | 6 | −668.77472 | 0.002 | 0.0246 |
| VASP | r2scan+rvv10 | 600 | Rb5Tl11Mg2 | 35.456 | 12 | −668.79299 | −0.003 | 0.1280 |
| VASP | r2scan+rvv10 | 600 | Rb5Tl11Mg2 | 35.456 | 20 | −668.75251 | 0.049 | 0.1049 |
| VASP | r2scan+rvv10 | 600 | Rb5Tl11Mg2 | 35.585 | 20 | −668.80183 | 0.009 | 0.0060 |
| VASP | r2scan+rvv10 (spin) | 500 | Rb2Tl6 | 35.761 | 10 | −348.17531 |  | 0.1286 |
| VASP | r2scan+rvv10 | 600 | Rb2Tl6 | 34.795 | 14 | −348.31850 | −0.039 | 0.0175 |
| VASP | r2scan+rvv10 | 600 | Rb2Tl6 | 34.795 | 56 | −348.32184 | −0.068 | 0.1256 |
| VASP | r2scan+rvv10 (spin) | 500 | Rb3Tl11 | 34.169 | 6 | −627.72826 |  | 0.2710 |
| VASP | r2scan+rvv10 | 600 | Rb3Tl11 | 33.281 | 8 | −627.57751 | 0.012 | 0.0208 |
| VASP | r2scan+rvv10 | 600 | Rb3Tl11 | 33.281 | 25 | −627.62111 | −0.052 | 0.0424 |
